# A comparison of methods: Li4MgN2O8 (part 2 of 2)

The nominal charges in Li4MgN2O8 are Li +1, Mg +2, N +5 and O -2.

VASP's OUTCAR for polymorph S64, relaxed in r2SCAN+D3(BJ)
  FREE ENERGIE OF THE ION-ELECTRON SYSTEM (eV)
  ---------------------------------------------------
  free  energy   TOTEN  =      -219.17896241 eV
  energy  without entropy=     -219.17896241  energy(sigma->0) =     -219.17896241
 Edisp (eV)   -2.04920
  in kB      -2.53559    -2.31093    -2.38295    -0.06352     0.10238     0.08799
  external pressure =       -2.41 kB  Pullay stress =        0.00 kB
 VOLUME and BASIS-vectors are now :
 -----------------------------------------------------------------------------
  energy-cutoff  :      600.00
  volume of cell :      294.50
      direct lattice vectors                 reciprocal lattice vectors
     3.006574613 -0.000427784  0.000695647     0.332600852  0.005438185  0.018758879
    -0.119560782  7.314118595 -0.000507266     0.000011615  0.136724413  0.033876946
    -0.701071488 -3.318187988 13.392159110    -0.000017276  0.000004896  0.074670867
  length of vectors
     3.006574724  7.315095752 13.814912174     0.333173822  0.140858840  0.074670869

VASP's OUTCAR for polymorph S64, relaxed in r2SCAN+D4
  FREE ENERGIE OF THE ION-ELECTRON SYSTEM (eV)
  ---------------------------------------------------
  free  energy   TOTEN  =      -218.30210958 eV
  energy  without entropy=     -218.30210958  energy(sigma->0) =     -218.30210958
  Edisp (eV):   -1.15164
  in kB      -5.11449    -4.48117    -4.72095     0.25630     0.18695     0.04588
  external pressure =       -4.77 kB  Pullay stress =        0.00 kB
 VOLUME and BASIS-vectors are now :
 -----------------------------------------------------------------------------
  energy-cutoff  :      600.00
  volume of cell :      298.37
      direct lattice vectors                 reciprocal lattice vectors
     3.019579760 -0.001331519  0.001688285     0.331163952  0.005514535  0.018584157
    -0.122272319  7.351697711 -0.002637119     0.000041092  0.136035808  0.033793391
    -0.698700484 -3.338832187 13.441369293    -0.000041587  0.000025997  0.074401478
  length of vectors
     3.019580525  7.352714921 13.867457994     0.331730831  0.140170383  0.074401494

VASP's OUTCAR for polymorph S64, relaxed in r2SCAN+rVV10
  FREE ENERGIE OF THE ION-ELECTRON SYSTEM (eV)
  ---------------------------------------------------
  free  energy   TOTEN  =      -212.51476163 eV
  energy  without entropy=     -212.51476163  energy(sigma->0) =     -212.51476163
  in kB      -3.67331    -3.28729    -3.34227    -0.13385    -0.01235    -0.06002
  external pressure =       -3.43 kB  Pullay stress =        0.00 kB
 VOLUME and BASIS-vectors are now :
 -----------------------------------------------------------------------------
  energy-cutoff  :      600.00
  volume of cell :      295.89
      direct lattice vectors                 reciprocal lattice vectors
     3.011104916 -0.003520480 -0.009351999     0.332165053  0.005013781  0.017768611
    -0.110159651  7.326461876 -0.007996765     0.000264170  0.136532242  0.033659478
    -0.667901216 -3.306860969 13.418793617     0.000231654  0.000084859  0.074554790
  length of vectors
     3.011121497  7.327294366 13.836381161     0.332677748  0.140620352  0.074555198

VASP's OUTCAR for polymorph S222, relaxed in r2SCAN+D3(BJ)
  FREE ENERGIE OF THE ION-ELECTRON SYSTEM (eV)
  ---------------------------------------------------
  free  energy   TOTEN  =      -218.70258759 eV
  energy  without entropy=     -218.70258759  energy(sigma->0) =     -218.70258759
 Edisp (eV)   -1.83891
  in kB      -3.82444    -3.73545    -3.62458    -0.06001     0.06864     0.13261
  external pressure =       -3.73 kB  Pullay stress =        0.00 kB
 VOLUME and BASIS-vectors are now :
 -----------------------------------------------------------------------------
  energy-cutoff  :      600.00
  volume of cell :      327.12
      direct lattice vectors                 reciprocal lattice vectors
     3.266712260 -0.002266790  0.004392246     0.306074243  0.003831249  0.034652812
    -0.091355066  7.250372917  0.005293977     0.000094643  0.137924555  0.000790850
    -1.562447821 -0.078108331 13.809104067    -0.000097389 -0.000054095  0.072404669
  length of vectors
     3.266715999  7.250950366 13.897434988     0.308053466  0.137926855  0.072404755

VASP's OUTCAR for polymorph S222, relaxed in r2SCAN+D4
  FREE ENERGIE OF THE ION-ELECTRON SYSTEM (eV)
  ---------------------------------------------------
  free  energy   TOTEN  =      -217.92665217 eV
  energy  without entropy=     -217.92665217  energy(sigma->0) =     -217.92665217
  Edisp (eV):   -1.04830
  in kB      -3.12868    -4.06023    -3.22822    -0.05617    -0.31361    -0.02940
  external pressure =       -3.47 kB  Pullay stress =        0.00 kB
 VOLUME and BASIS-vectors are now :
 -----------------------------------------------------------------------------
  energy-cutoff  :      600.00
  volume of cell :      331.25
      direct lattice vectors                 reciprocal lattice vectors
     3.277990240  0.001806774  0.013908894     0.304920238  0.003439632  0.033663505
    -0.082598798  7.294520980  0.002839173    -0.000079087  0.137087975  0.000831054
    -1.527732340 -0.084822670 13.846694543    -0.000306274 -0.000031564  0.072185417
  length of vectors
     3.278020247  7.294989167 13.930976662     0.306792135  0.137090517  0.072186074

VASP's OUTCAR for polymorph S222, relaxed in r2SCAN+rVV10
  FREE ENERGIE OF THE ION-ELECTRON SYSTEM (eV)
  ---------------------------------------------------
  free  energy   TOTEN  =      -212.04037198 eV
  energy  without entropy=     -212.04037198  energy(sigma->0) =     -212.04037198
  in kB      -3.59377    -3.56541    -3.69526    -0.22593    -0.00842     0.18295
  external pressure =       -3.62 kB  Pullay stress =        0.00 kB
 VOLUME and BASIS-vectors are now :
 -----------------------------------------------------------------------------
  energy-cutoff  :      600.00
  volume of cell :      327.60
      direct lattice vectors                 reciprocal lattice vectors
     3.265157090 -0.004675929 -0.038034324     0.306635105  0.003109156  0.031478094
    -0.075658633  7.258020175  0.020117966     0.000211936  0.137777348  0.001255886
    -1.419529129 -0.123974342 13.840193573     0.000842358 -0.000191727  0.072338004
  length of vectors
     3.265381952  7.258442383 13.913352965     0.308262266  0.137783234  0.072343163

VASP's OUTCAR for polymorph S229, relaxed in r2SCAN+D3(BJ)
  FREE ENERGIE OF THE ION-ELECTRON SYSTEM (eV)
  ---------------------------------------------------
  free  energy   TOTEN  =      -218.68046159 eV
  energy  without entropy=     -218.68046159  energy(sigma->0) =     -218.68046159
 Edisp (eV)   -1.82454
  in kB      -3.79678    -3.95825    -3.95541     0.08772     0.02728     0.00601
  external pressure =       -3.90 kB  Pullay stress =        0.00 kB
 VOLUME and BASIS-vectors are now :
 -----------------------------------------------------------------------------
  energy-cutoff  :      600.00
  volume of cell :      330.23
      direct lattice vectors                 reciprocal lattice vectors
     3.297731511 -0.000772310  0.002703474     0.303236054  0.001406817  0.003696935
    -0.033713901  7.283046771 -0.006125859     0.000031865  0.137305619  0.000354770
    -0.167464721 -0.035487214 13.749568534    -0.000059609  0.000060897  0.072728986
  length of vectors
     3.297732709  7.283127379 13.750634118     0.303261852  0.137306081  0.072729036

VASP's OUTCAR for polymorph S229, relaxed in r2SCAN+D4
  FREE ENERGIE OF THE ION-ELECTRON SYSTEM (eV)
  ---------------------------------------------------
  free  energy   TOTEN  =      -217.91169848 eV
  energy  without entropy=     -217.91169848  energy(sigma->0) =     -217.91169848
  Edisp (eV):   -1.04401
  in kB      -3.77705    -2.72645    -3.02108    -0.00922    -0.06025     0.02416
  external pressure =       -3.17 kB  Pullay stress =        0.00 kB
 VOLUME and BASIS-vectors are now :
 -----------------------------------------------------------------------------
  energy-cutoff  :      600.00
  volume of cell :      333.59
      direct lattice vectors                 reciprocal lattice vectors
     3.311540392  0.000584677  0.000901681     0.301972997  0.001279862  0.003852534
    -0.030847700  7.305657514 -0.009099855    -0.000024279  0.136880626  0.000409475
    -0.175739433 -0.041279673 13.788689524    -0.000019763  0.000090251  0.072523226
  length of vectors
     3.311540567  7.305728307 13.789871180     0.302000283  0.136881241  0.072523285

VASP's OUTCAR for polymorph S229, relaxed in r2SCAN+rVV10
  FREE ENERGIE OF THE ION-ELECTRON SYSTEM (eV)
  ---------------------------------------------------
  free  energy   TOTEN  =      -212.00995071 eV
  energy  without entropy=     -212.00995071  energy(sigma->0) =     -212.00995071
  in kB      -3.22604    -3.59258    -3.42342    -0.28288    -0.06840     0.02565
  external pressure =       -3.41 kB  Pullay stress =        0.00 kB
 VOLUME and BASIS-vectors are now :
 -----------------------------------------------------------------------------
  energy-cutoff  :      600.00
  volume of cell :      330.48
      direct lattice vectors                 reciprocal lattice vectors
     3.296754054 -0.002916440  0.004331329     0.303323880  0.001048752  0.004346959
    -0.025585143  7.288931971  0.026754590     0.000120388  0.137192002  0.000744198
    -0.196827601 -0.074426457 13.752272705    -0.000095767 -0.000267233  0.072712437
  length of vectors
     3.296758189  7.289025977 13.753882541     0.303356839  0.137194073  0.072712991

VASP's OUTCAR for Li2O, relaxed in r2SCAN+D3(BJ)
  FREE ENERGIE OF THE ION-ELECTRON SYSTEM (eV)
  ---------------------------------------------------
  free  energy   TOTEN  =       -20.65590749 eV
  energy  without entropy=      -20.65590749  energy(sigma->0) =      -20.65590749
 Edisp (eV)   -0.39460
  in kB      -1.87045    -1.87045    -1.87045     0.00000     0.00000     0.00000
  external pressure =       -1.87 kB  Pullay stress =        0.00 kB
 VOLUME and BASIS-vectors are now :
 -----------------------------------------------------------------------------
  energy-cutoff  :      600.00
  volume of cell :       23.34
      direct lattice vectors                 reciprocal lattice vectors
    -0.000000000  2.268346984  2.268346984    -0.220424831  0.220424831  0.220424831
     2.268346984 -0.000000000  2.268346984     0.220424831 -0.220424831  0.220424831
     2.268346984  2.268346984 -0.000000000     0.220424831  0.220424831 -0.220424831
  length of vectors
     3.207927069  3.207927069  3.207927069     0.381787006  0.381787006  0.381787006

VASP's OUTCAR for Li2O, relaxed in r2SCAN+D4
  FREE ENERGIE OF THE ION-ELECTRON SYSTEM (eV)
  ---------------------------------------------------
  free  energy   TOTEN  =       -20.36441390 eV
  energy  without entropy=      -20.36441390  energy(sigma->0) =      -20.36441390
  Edisp (eV):   -0.09784
  in kB      -1.61664    -1.61664    -1.61664     0.00000    -0.00000    -0.00000
  external pressure =       -1.62 kB  Pullay stress =        0.00 kB
 VOLUME and BASIS-vectors are now :
 -----------------------------------------------------------------------------
  energy-cutoff  :      600.00
  volume of cell :       23.88
      direct lattice vectors                 reciprocal lattice vectors
    -0.000000000  2.285708857  2.285708857    -0.218750520  0.218750520  0.218750520
     2.285708857 -0.000000000  2.285708857     0.218750520 -0.218750520  0.218750520
     2.285708857  2.285708857 -0.000000000     0.218750520  0.218750520 -0.218750520
  length of vectors
     3.232480465  3.232480465  3.232480465     0.378887014  0.378887014  0.378887014

VASP's OUTCAR for Li2O, relaxed in r2SCAN+rVV10
  FREE ENERGIE OF THE ION-ELECTRON SYSTEM (eV)
  ---------------------------------------------------
  free  energy   TOTEN  =       -19.90817858 eV
  energy  without entropy=      -19.90817858  energy(sigma->0) =      -19.90817858
  in kB      -1.60788    -1.60788    -1.60788     0.00000    -0.00000    -0.00000
  external pressure =       -1.61 kB  Pullay stress =        0.00 kB
 VOLUME and BASIS-vectors are now :
 -----------------------------------------------------------------------------
  energy-cutoff  :      600.00
  volume of cell :       23.90
      direct lattice vectors                 reciprocal lattice vectors
    -0.000000000  2.286319397  2.286319397    -0.218692104  0.218692104  0.218692104
     2.286319397 -0.000000000  2.286319397     0.218692104 -0.218692104  0.218692104
     2.286319397  2.286319397 -0.000000000     0.218692104  0.218692104 -0.218692104
  length of vectors
     3.233343900  3.233343900  3.233343900     0.378785836  0.378785836  0.378785836

VASP's OUTCAR for MgO, relaxed in r2SCAN+D3(BJ)
  FREE ENERGIE OF THE ION-ELECTRON SYSTEM (eV)
  ---------------------------------------------------
  free  energy   TOTEN  =       -16.45225283 eV
  energy  without entropy=      -16.45225283  energy(sigma->0) =      -16.45225283
 Edisp (eV)   -0.28577
  in kB      -1.34501    -1.34501    -1.34501    -0.00000    -0.00000     0.00000
  external pressure =       -1.35 kB  Pullay stress =        0.00 kB
 VOLUME and BASIS-vectors are now :
 -----------------------------------------------------------------------------
  energy-cutoff  :      600.00
  volume of cell :       18.19
      direct lattice vectors                 reciprocal lattice vectors
    -0.000000000  2.087265013  2.087265013    -0.239547924  0.239547924  0.239547924
     2.087265013  0.000000000  2.087265013     0.239547924 -0.239547924  0.239547924
     2.087265013  2.087265013  0.000000000     0.239547924  0.239547924 -0.239547924
  length of vectors
     2.951838490  2.951838490  2.951838490     0.414909175  0.414909175  0.414909175

VASP's OUTCAR for MgO, relaxed in r2SCAN+D4
  FREE ENERGIE OF THE ION-ELECTRON SYSTEM (eV)
  ---------------------------------------------------
  free  energy   TOTEN  =       -16.30325397 eV
  energy  without entropy=      -16.30325397  energy(sigma->0) =      -16.30325397
  Edisp (eV):   -0.13513
  in kB      -1.64813    -1.64813    -1.64813     0.00000     0.00000     0.00000
  external pressure =       -1.65 kB  Pullay stress =        0.00 kB
 VOLUME and BASIS-vectors are now :
 -----------------------------------------------------------------------------
  energy-cutoff  :      600.00
  volume of cell :       18.32
      direct lattice vectors                 reciprocal lattice vectors
     0.000000000  2.092366288  2.092366288    -0.238963896  0.238963896  0.238963896
     2.092366288  0.000000000  2.092366288     0.238963896 -0.238963896  0.238963896
     2.092366288  2.092366288  0.000000000     0.238963896  0.238963896 -0.238963896
  length of vectors
     2.959052782  2.959052782  2.959052782     0.413897609  0.413897609  0.413897609

VASP's OUTCAR for MgO, relaxed in r2SCAN+rVV10
  FREE ENERGIE OF THE ION-ELECTRON SYSTEM (eV)
  ---------------------------------------------------
  free  energy   TOTEN  =       -15.89399555 eV
  energy  without entropy=      -15.89399555  energy(sigma->0) =      -15.89399555
  in kB      -1.70238    -1.70238    -1.70238     0.00000     0.00000    -0.00000
  external pressure =       -1.70 kB  Pullay stress =        0.00 kB
 VOLUME and BASIS-vectors are now :
 -----------------------------------------------------------------------------
  energy-cutoff  :      600.00
  volume of cell :       18.35
      direct lattice vectors                 reciprocal lattice vectors
    -0.000000000  2.093477356  2.093477356    -0.238837071  0.238837071  0.238837071
     2.093477356 -0.000000000  2.093477356     0.238837071 -0.238837071  0.238837071
     2.093477356  2.093477356 -0.000000000     0.238837071  0.238837071 -0.238837071
  length of vectors
     2.960624069  2.960624069  2.960624069     0.413677942  0.413677942  0.413677942

VASP's OUTCAR for LiNO3, relaxed in r2SCAN+D3(BJ)
  FREE ENERGIE OF THE ION-ELECTRON SYSTEM (eV)
  ---------------------------------------------------
  free  energy   TOTEN  =       -73.62864416 eV
  energy  without entropy=      -73.62864416  energy(sigma->0) =      -73.62864416
 Edisp (eV)   -0.52901
  in kB      -5.43224    -5.43224    -5.47212     0.00000    -0.00000    -0.00000
  external pressure =       -5.45 kB  Pullay stress =        0.00 kB
 VOLUME and BASIS-vectors are now :
 -----------------------------------------------------------------------------
  energy-cutoff  :      600.00
  volume of cell :       92.91
      direct lattice vectors                 reciprocal lattice vectors
    -2.327612904  4.031543811  0.000000000    -0.214812351  0.124021969 -0.134665670
     2.327612904  4.031543811  0.000000000     0.214812351  0.124021969  0.067332835
     2.327612904 -1.343847937 -4.950531679     0.000000000  0.000000000 -0.201998505
  length of vectors
     4.655225809  4.655225809  5.633069591     0.282242161  0.257020438  0.201998505

VASP's OUTCAR for LiNO3, relaxed in r2SCAN+D4
  FREE ENERGIE OF THE ION-ELECTRON SYSTEM (eV)
  ---------------------------------------------------
  free  energy   TOTEN  =       -73.50612131 eV
  energy  without entropy=      -73.50612131  energy(sigma->0) =      -73.50612131
  Edisp (eV):   -0.40434
  in kB      -5.33144    -5.33144    -5.21349     0.00000    -0.00000    -0.00000
  external pressure =       -5.29 kB  Pullay stress =        0.00 kB
 VOLUME and BASIS-vectors are now :
 -----------------------------------------------------------------------------
  energy-cutoff  :      600.00
  volume of cell :       93.39
      direct lattice vectors                 reciprocal lattice vectors
     2.330591911  4.036703601  0.000000000     0.214537774  0.123863441  0.067161617
    -2.330591911  4.036703601 -0.000000000    -0.214537774  0.123863441  0.067161617
     0.000000000 -2.691135734  4.963152301    -0.000000000 -0.000000000  0.201484851
  length of vectors
     4.661183821  4.661183821  5.645803069     0.256669615  0.256669615  0.201484851

VASP's OUTCAR for LiNO3, relaxed in r2SCAN+rVV10
  FREE ENERGIE OF THE ION-ELECTRON SYSTEM (eV)
  ---------------------------------------------------
  free  energy   TOTEN  =       -71.52419499 eV
  energy  without entropy=      -71.52419499  energy(sigma->0) =      -71.52419499
  in kB      -4.86405    -4.86405    -6.36838     0.00000     0.00000     0.00000
  external pressure =       -5.37 kB  Pullay stress =        0.00 kB
 VOLUME and BASIS-vectors are now :
 -----------------------------------------------------------------------------
  energy-cutoff  :      600.00
  volume of cell :       92.36
      direct lattice vectors                 reciprocal lattice vectors
    -2.324109498  4.025475732 -0.000000000    -0.215136163  0.124208922 -0.135057692
     2.324109498  4.025475732 -0.000000000     0.215136163  0.124208922  0.067528846
     2.324109498 -1.341825244 -4.936162158     0.000000000 -0.000000000 -0.202586537
  length of vectors
     4.648218995  4.648218995  5.618511973     0.282757856  0.257432651  0.202586537

VASP's OUTCAR for O2 gas, relaxed in r2SCAN+D3(BJ)
  FREE ENERGIE OF THE ION-ELECTRON SYSTEM (eV)
  ---------------------------------------------------
  free  energy   TOTEN  =       -12.04109065 eV
  energy  without entropy=      -12.04109065  energy(sigma->0) =      -12.04109065
 Edisp (eV)   -0.00177
  in kB      -0.04021    -0.03440    -0.06163    -0.00006    -0.00224     0.00125
  external pressure =       -0.05 kB  Pullay stress =        0.00 kB
 VOLUME and BASIS-vectors are now :
 -----------------------------------------------------------------------------
  energy-cutoff  :      600.00
  volume of cell :     1634.34
      direct lattice vectors                 reciprocal lattice vectors
    11.284980000 -0.000000000 -0.000000000     0.088613360 -0.000000000 -0.000000000
     0.000000000 11.338940000  0.000000000     0.000000000  0.088191665 -0.000000000
     0.000000000  0.000000000 12.772320000    -0.000000000 -0.000000000  0.078294311
  length of vectors
    11.284980000 11.338940000 12.772320000     0.088613360  0.088191665  0.078294311

VASP's OUTCAR for O2 gas, relaxed in r2SCAN+D4
  FREE ENERGIE OF THE ION-ELECTRON SYSTEM (eV)
  ---------------------------------------------------
  free  energy   TOTEN  =       -12.04110728 eV
  energy  without entropy=      -12.04110728  energy(sigma->0) =      -12.04110728
  Edisp (eV):   -0.00178
  in kB      -0.03931    -0.03340    -0.06123    -0.00003    -0.00231     0.00130
  external pressure =       -0.04 kB  Pullay stress =        0.00 kB
 VOLUME and BASIS-vectors are now :
 -----------------------------------------------------------------------------
  energy-cutoff  :      600.00
  volume of cell :     1634.34
      direct lattice vectors                 reciprocal lattice vectors
    11.284980000 -0.000000000 -0.000000000     0.088613360 -0.000000000 -0.000000000
     0.000000000 11.338940000  0.000000000     0.000000000  0.088191665 -0.000000000
     0.000000000  0.000000000 12.772320000    -0.000000000 -0.000000000  0.078294311
  length of vectors
    11.284980000 11.338940000 12.772320000     0.088613360  0.088191665  0.078294311

VASP's OUTCAR for O2 gas, relaxed in r2SCAN+rVV10
  FREE ENERGIE OF THE ION-ELECTRON SYSTEM (eV)
  ---------------------------------------------------
  free  energy   TOTEN  =       -11.51831383 eV
  energy  without entropy=      -11.51831383  energy(sigma->0) =      -11.51831383
  in kB      -0.04052    -0.03480    -0.06120    -0.00007    -0.00222     0.00103
  external pressure =       -0.05 kB  Pullay stress =        0.00 kB
 VOLUME and BASIS-vectors are now :
 -----------------------------------------------------------------------------
  energy-cutoff  :      600.00
  volume of cell :     1634.34
      direct lattice vectors                 reciprocal lattice vectors
    11.284980000 -0.000000000 -0.000000000     0.088613360 -0.000000000 -0.000000000
     0.000000000 11.338940000  0.000000000     0.000000000  0.088191665 -0.000000000
     0.000000000  0.000000000 12.772320000     0.000000000 -0.000000000  0.078294311
  length of vectors
    11.284980000 11.338940000 12.772320000     0.088613360  0.088191665  0.078294311

VASP's OUTCAR for N2 gas, relaxed in r2SCAN+D3(BJ)
  FREE ENERGIE OF THE ION-ELECTRON SYSTEM (eV)
  ---------------------------------------------------
  free  energy   TOTEN  =       -18.40192709 eV
  energy  without entropy=      -18.40192709  energy(sigma->0) =      -18.40192709
 Edisp (eV)   -0.00288
  in kB      -0.05950    -0.05936    -0.06456    -0.00127    -0.00200    -0.00215
  external pressure =       -0.06 kB  Pullay stress =        0.00 kB
 VOLUME and BASIS-vectors are now :
 -----------------------------------------------------------------------------
  energy-cutoff  :      600.00
  volume of cell :     1698.20
      direct lattice vectors                 reciprocal lattice vectors
    11.613060000  0.000000000  0.000000000     0.086109949 -0.000000000 -0.000000000
     0.000000000 11.961520000  0.000000000     0.000000000  0.083601415 -0.000000000
     0.000000000  0.000000000 12.225180000     0.000000000  0.000000000  0.081798387
  length of vectors
    11.613060000 11.961520000 12.225180000     0.086109949  0.083601415  0.081798387

VASP's OUTCAR for N2 gas, relaxed in r2SCAN+D4
  FREE ENERGIE OF THE ION-ELECTRON SYSTEM (eV)
  ---------------------------------------------------
  free  energy   TOTEN  =       -18.40133878 eV
  energy  without entropy=      -18.40133878  energy(sigma->0) =      -18.40133878
  Edisp (eV):   -0.00229
  in kB      -0.05949    -0.05935    -0.06455    -0.00126    -0.00199    -0.00214
  external pressure =       -0.06 kB  Pullay stress =        0.00 kB
 VOLUME and BASIS-vectors are now :
 -----------------------------------------------------------------------------
  energy-cutoff  :      600.00
  volume of cell :     1698.20
      direct lattice vectors                 reciprocal lattice vectors
    11.613060000 -0.000000000 -0.000000000     0.086109949 -0.000000000 -0.000000000
     0.000000000 11.961520000  0.000000000     0.000000000  0.083601415 -0.000000000
     0.000000000  0.000000000 12.225180000     0.000000000 -0.000000000  0.081798387
  length of vectors
    11.613060000 11.961520000 12.225180000     0.086109949  0.083601415  0.081798387

VASP's OUTCAR for N2 gas, relaxed in r2SCAN+rVV10
  FREE ENERGIE OF THE ION-ELECTRON SYSTEM (eV)
  ---------------------------------------------------
  free  energy   TOTEN  =       -17.95789464 eV
  energy  without entropy=      -17.95789464  energy(sigma->0) =      -17.95789464
  in kB      -0.06270    -0.06341    -0.06802    -0.00662    -0.00754    -0.00724
  external pressure =       -0.06 kB  Pullay stress =        0.00 kB
 VOLUME and BASIS-vectors are now :
 -----------------------------------------------------------------------------
  energy-cutoff  :      600.00
  volume of cell :     1698.20
      direct lattice vectors                 reciprocal lattice vectors
    11.613060000 -0.000000000 -0.000000000     0.086109949 -0.000000000 -0.000000000
     0.000000000 11.961520000  0.000000000     0.000000000  0.083601415 -0.000000000
     0.000000000  0.000000000 12.225180000     0.000000000 -0.000000000  0.081798387
  length of vectors
    11.613060000 11.961520000 12.225180000     0.086109949  0.083601415  0.081798387
